# A search for the first reaction for S9: RbYbAu3

Its self-consistent runs, the preliminary ones and those for corrections included. Energies and band edges depend on the cutoff and k-points, and different programs and functionals share no zero
| Program | Functional | Cutoff (eV) | Cell | Å³/atom | k-points | Energy (eV) | Pressure (GPa) | Largest force (eV/Å) |
| --- | --- | --- | --- | --- | --- | --- | --- | --- |
| VASP | r2scan+rvv10 (spin) | 500 | Au2Rb2 | 35.969 | 12 | −131.64903 |  | 0.1670 |
| VASP | r2scan+rvv10 | 600 | Au2Rb2 | 34.799 | 12 | −131.68520 | −0.026 | 0.0050 |
| VASP | r2scan+rvv10 | 600 | Au2Rb2 | 34.799 | 45 | −131.68785 | −0.046 | 0.0124 |
| VASP | r2scan+rvv10 | 600 | Au2Rb2 | 34.799 | 37 | −131.68791 | −0.047 | 0.0131 |
| VASP | r2scan+rvv10 (spin) | 500 | Yb1Au2 | 20.716 | 12 | −136.00201 |  | 0.0338 |
| VASP | r2scan+rvv10 (spin) | 600 | Yb1Au2 | 20.397 | 21 | −136.04931 | −0.064 | 0.0077 |
| VASP | r2scan+rvv10 | 500 | Yb1Au2 | 20.397 | 48 | −135.97342 |  | 0.0599 |
| VASP | r2scan+rvv10 (spin) | 500 | Yb1Au2 | 20.397 | 48 | −135.98494 |  | 0.0598 |
| VASP | r2scan+rvv10 (spin) | 500 | Yb2Au4 | 20.397 | 50 | −271.95906 |  | 0.0762 |
| VASP | r2scan+rvv10 (spin) | 500 | Yb1Au2 | 20.397 | 50 | −135.97830 |  | 0.0751 |
| VASP | r2scan+rvv10 (spin) | 500 | Yb2Au4 | 20.397 | 30 | −271.96956 |  | 0.0782 |
| VASP | r2scan+rvv10 (spin) | 500 | Yb1Au2 | 20.397 | 46 | −135.98287 |  | 0.0839 |
| VASP | r2scan+rvv10 (spin) | 600 | Yb1Au2 | 20.397 | 180 | −136.01362 | −0.119 | 0.0552 |
| VASP | r2scan+rvv10 (spin) | 500 | Rb1Au1 | 34.574 | 10 | −65.80249 |  | 0.0000 |
| VASP | r2scan+rvv10 | 600 | Rb1Au1 | 32.938 | 8 | −65.80132 | 0.039 | 0.0000 |
| VASP | r2scan+rvv10 | 600 | Rb1Au1 | 32.938 | 28 | −65.80890 | −0.032 | 0.0000 |
| VASP | r2scan+rvv10 | 600 | O1H2 | 650.000 | 1 | −15.06425 | −0.002 | 0.0013 |
| VASP | r2scan+rvv10 | 600 | O1H2 | 650.000 | 1 | −15.06426 | −0.002 | 0.0012 |
| VASP | r2scan+rvv10 (spin) | 500 | H24O12 | 7.553 | 6 | −189.25167 |  | 0.1471 |
| VASP | r2scan+rvv10 | 600 | H24O12 | 7.623 | 6 | −189.36414 | 0.038 | 0.0126 |
| VASP | r2scan+rvv10 | 600 | H24O12 | 7.623 | 16 | −189.36346 | −0.243 | 0.0133 |
| VASP | r2scan+rvv10 (spin) | 500 | H24O12 | 7.799 | 6 | −189.14530 |  | 0.1302 |
| VASP | r2scan+rvv10 | 600 | H24O12 | 7.701 | 6 | −189.29033 | 0.054 | 0.0072 |
| VASP | r2scan+rvv10 | 600 | H24O12 | 7.701 | 18 | −189.29000 | −0.189 | 0.0077 |
| VASP | r2scan+rvv10 (spin) | 500 | H8O4 | 6.227 | 12 | −63.04217 |  | 0.1829 |
| VASP | r2scan+rvv10 | 600 | H8O4 | 6.065 | 12 | −63.09342 | 0.128 | 0.0228 |
| VASP | r2scan+rvv10 | 600 | H8O4 | 6.065 | 40 | −63.09322 | −0.156 | 0.0229 |
| VASP | r2scan+rvv10 (spin) | 500 | Rb2Au3 | 29.245 | 11 | −181.44996 |  | 0.0590 |
| VASP | r2scan+rvv10 | 600 | Rb2Au3 | 28.391 | 15 | −181.56351 | −0.011 | 0.0015 |
| VASP | r2scan+rvv10 (spin) | 500 | Rb2Au3 | 28.391 | 40 | −181.50052 |  | 0.0124 |
| VASP | r2scan+rvv10 | 500 | Rb2Au3 | 28.391 | 40 | −181.50052 |  | 0.0143 |
| VASP | r2scan+rvv10 | 600 | Rb2Au3 | 28.391 | 65 | −181.50576 | 0.021 | 0.0155 |
| VASP | r2scan+rvv10 (spin) | 500 | Yb12O16 | 12.936 | 8 | −607.66871 |  | 0.1292 |
| VASP | r2scan+rvv10 (spin) | 500 | Rb2Au2H4 | 18.648 | 9 | −146.55011 |  | 0.0004 |
| VASP | r2scan+rvv10 | 600 | Rb2Au2H4 | 18.613 | 6 | −146.59850 | −0.005 | 0.0003 |
| VASP | r2scan+rvv10 | 600 | Rb2Au2H4 | 18.613 | 18 | −146.59866 | −0.046 | 0.0008 |
| VASP | r2scan+rvv10 (spin) | 500 | Yb2Au6 | 19.469 | 12 | −371.27584 |  | 0.0561 |
| VASP | r2scan+rvv10 (spin) | 600 | Yb2Au6 | 19.210 | 16 | −371.41433 | 0.115 | 0.0047 |
| VASP | r2scan+rvv10 | 500 | Yb2Au6 | 19.210 | 36 | −371.31439 |  | 0.0506 |
| VASP | r2scan+rvv10 (spin) | 500 | Yb2Au6 | 19.210 | 36 | −371.32209 |  | 0.0552 |
| VASP | r2scan+rvv10 (spin) | 500 | Yb2Au6 | 19.210 | 36 | −371.32173 |  | 0.0534 |
| VASP | r2scan+rvv10 (spin) | 500 | Yb4Au12 | 19.210 | 24 | −742.62921 |  | 0.0572 |
| VASP | r2scan+rvv10 (spin) | 500 | Yb2Au6 | 19.210 | 39 | −371.32814 |  | 0.0442 |
| VASP | r2scan+rvv10 (spin) | 500 | Yb4Au12 | 19.210 | 24 | −742.62361 |  | 0.0444 |
| VASP | r2scan+rvv10 (spin) | 500 | Yb4Au12 | 19.210 | 30 | −742.67806 |  | 0.0660 |
| VASP | r2scan+rvv10 (spin) | 500 | Yb2Au6 | 19.210 | 39 | −371.34150 |  | 0.0657 |
| VASP | r2scan+rvv10 (spin) | 600 | Yb4Au12 | 19.250 | 12 | −742.82393 | 0.078 | 0.0118 |
| VASP | r2scan+rvv10 (spin) | 600 | Yb4Au12 | 19.250 | 36 | −742.78307 | −0.486 | 0.1592 |
| VASP | r2scan+rvv10 (spin) | 500 | Yb1O1 | 13.408 | 16 | −46.96841 |  | 0.0000 |
| VASP | r2scan+rvv10 | 600 | Yb1O1 | 13.317 | 35 | −46.99202 | 0.282 | 0.0000 |
| VASP | r2scan+rvv10 (spin) | 500 | Yb1O1 | 13.317 | 29 | −46.97009 |  | 0.0000 |
| VASP | r2scan+rvv10 | 500 | Yb1O1 | 13.317 | 29 | −46.97006 |  | 0.0000 |
| VASP | r2scan+rvv10 | 600 | Yb1O1 | 13.317 | 145 | −46.99169 | 0.143 | 0.0000 |
